# Excerpts of the magnetic runs: ThMn3Re2

These runs are our DFT code's, and start from VASP's structure. Unless another functional is named they are based on r²SCAN, with a Hubbard U where the polymorph has one.

ThMn3Re2 is treated as an alloy, with no charges.

Starting structure, polymorph F3 (state F3-3), whose run in r²SCAN+rVV10 took no ionic step
atoms  volume (Å³ an atom)
36     16.012

The state that goes on, after relaxation of the cell and atoms in r²SCAN+D4, polymorph F3
state    atoms  volume (Å³ an atom)  space group  E (eV)        gap (eV)  moments (μB)
start 1  36     16.066               P1           -280311.0391  0.0       Mn |m| 1.67 to 3.50 Re |m| 0.00 to 0.21

The primitive cell to which the supercells and wavevectors below refer, and its spins, polymorph F3
a =   4.6910   0.0280  -0.0821  (Å; length 4.692)
b =   0.0475   8.2568  -0.4064  (Å; length 8.267)
c =  -2.6210  -2.9382  15.1225  (Å; length 15.627)
element  fractional position   moment (μB)
Mn       0.4197 0.9786 0.6522  +1.90
Mn       0.8608 0.4315 0.2195  -2.03
Mn       0.1330 0.1833 0.2261  +1.92
Mn       0.0474 0.2869 0.0919  -1.81
Mn       0.3701 0.4283 0.2169  +1.88
Mn       0.7099 0.5807 0.3670  +3.28
Mn       0.2286 0.1462 0.9642  -2.36
Mn       0.9718 0.3952 0.9622  +2.03
Mn       0.7177 0.1460 0.9604  +1.68
Mn       0.3775 0.9375 0.2270  -2.48
Mn       0.6145 0.6768 0.2169  +2.21
Mn       0.5458 0.7942 0.0939  -1.70
Mn       0.8855 0.9358 0.2251  +2.45
Mn       0.7173 0.8917 0.3709  +3.50
Mn       0.7333 0.6434 0.9648  -2.22
Mn       0.4738 0.9022 0.9636  +1.87
Mn       0.8978 0.4881 0.8127  +3.38
Mn       0.2226 0.6482 0.9664  +2.02


The order that is called the lowest from here on, polymorph F3
udududuudduduududu in 100/010/001

Heisenberg fit, E = −Σ J s·s′ over pairs of unit spins within 7.0 Å, polymorph F3: 31 orders, rms energy 244.959 meV, rms miss of an order that is left out 177.220 meV
pair   distance (Å)  pairs a cell  J (meV)         error (meV)
Mn–Mn  2.29–2.47     36            -21.856         9.017
Mn–Mn  2.56–2.67     10            -12.433         8.758
Mn–Mn  3.96–4.16     56            9.966           6.055
Mn–Mn  4.16–4.36     22            0.607           7.400
Mn–Mn  4.37–4.37     1             not determined
Mn–Mn  4.63–4.83     66            4.304           3.502
Mn–Mn  4.83–5.01     9             not determined
Mn–Mn  5.08–5.28     29            not determined
Mn–Mn  5.28–5.45     40            -2.613          2.378
Mn–Mn  5.49–5.62     6             not determined
Mn–Mn  5.71–5.71     1             not determined
Mn–Mn  5.95–6.15     7             not determined
Mn–Mn  6.16–6.36     107           not determined
Mn–Mn  6.36–6.56     29            not determined
Mn–Mn  6.57–6.77     20            not determined
Mn–Mn  6.80–7.00     21            not determined
a spin had nearly vanished in some of the runs that this fit was given, which can distort the couplings




No Monte Carlo for polymorph F3, as the fit doesn't determine the couplings: it misses an order that is left out by over two fifths of the rms energy
range of the orders' energies, a spin, over k_B (K): 651
a spin had nearly vanished in some of the runs, so this range can include the cost of losing it, and not only that of turning spins

The lowest order after its own relaxation in r²SCAN+D4, polymorph F3
state         atoms  volume (Å³ an atom)  space group  E (eV)         gap (eV)  moments (μB)
lowest order  36     16.16                P1           -280311.86644  0.0       Mn |m| 0.55 to 3.65 Re |m| 0.00 to 0.19 Th -0.00,+0.02,-0.04,-0.18,-0.12,-0.09
runs in which some moments turned over or changed size, to under a third, and which so ended in another state than they started in: this one



Our DFT code, the lowest of the runs with spin–orbit coupling, polymorph F3. Fully relativistic potentials give this energy a zero of its own
Magnetization: |M| = 3.0328 μB,  M = (-1.0337, +0.5930, +2.7888) μB
E sigma→0 (E₀):  -279805.299458 eV



Our DFT code, HSE06+D4, polymorph F3: the lowest order once more, with slower mixing, since none of the final hybrid runs ended in it. It is on the structure that r²SCAN+D4 relaxed, at 500 eV and on a 4×3×2 k-mesh
Crystal: 36 atoms, lattice volume = 581.749 Å³
Magnetization: 5.1018 μB (263.5509 up, 258.4491 down)
Absolute magnetization: 64.7501 μB (∫|ρ↑−ρ↓|, with the PAW one-centre terms)
E sigma→0 (E₀):  -280012.047422 eV
gap on that mesh (eV): 0.000
element  moment in r²SCAN (μB)  in HSE06 (μB)
Mn       +2.99                  +3.57
Mn       -0.55                  +0.36
Mn       +2.35                  +3.22
Mn       -2.56                  -3.39
Mn       +1.30                  +2.31
Mn       -3.07                  -3.66
Mn       +1.66                  +2.12
Mn       +2.21                  +3.17
Mn       -2.00                  -3.13
Mn       -2.59                  -3.32
Mn       +2.11                  +3.04
Mn       -1.49                  -2.31
Mn       +2.56                  +3.37
Mn       +3.51                  +3.91
Mn       -2.33                  -3.18
Mn       +2.16                  +3.11
Mn       -3.65                  -4.04
Mn       +1.58                  +2.15
runs in which some moments turned over or changed size, to under a third, and which so ended in another state than they started in: this one
the r²SCAN+D4 relaxation, whose moments this run starts from, had already left that order, so this isn't a run of the lowest order itself
